# A search for the first reaction for F1-1: Ba3Sr2PbSe6O18

Its self-consistent runs, the preliminary ones and those for corrections included. Energies and band edges depend on the cutoff and k-points, and different programs and functionals share no zero
| Program | Functional | Cutoff (eV) | Cell | Å³/atom | k-points | Energy (eV) | Pressure (GPa) | Largest force (eV/Å) |
| --- | --- | --- | --- | --- | --- | --- | --- | --- |
| VASP | r2scan+rvv10 (spin) | 500 | Ba2Se2O6 | 17.486 | 12 | −138.80840 |  | 0.0664 |
| VASP | r2scan+rvv10 | 600 | Ba2Se2O6 | 17.115 | 11 | −138.82769 | 0.032 | 0.0084 |
| VASP | r2scan+rvv10 | 600 | Ba2Se2O6 | 17.115 | 42 | −138.82790 | 0.006 | 0.0078 |
| VASP | r2scan+rvv10 (spin) | 500 | Pb2Se2O6 | 15.970 | 14 | −185.67066 |  | 0.1150 |
| VASP | r2scan+rvv10 | 600 | Pb2Se2O6 | 15.567 | 11 | −185.69575 | 0.042 | 0.0100 |
| VASP | r2scan+rvv10 | 600 | Pb2Se2O6 | 15.567 | 48 | −185.69539 | 0.017 | 0.0103 |
| VASP | r2scan+rvv10 (spin) | 500 | Sr2Se2O6 | 15.346 | 14 | −123.10687 |  | 0.1273 |
| VASP | r2scan+rvv10 | 600 | Sr2Se2O6 | 15.009 | 11 | −123.12702 | −0.009 | 0.0089 |
| VASP | r2scan+rvv10 | 600 | Sr2Se2O6 | 15.009 | 48 | −123.12686 | −0.021 | 0.0090 |
| VASP | r2scan+rvv10 | 600 | C1O2 | 650.000 | 1 | −25.19194 | −0.000 | 0.0065 |
| VASP | r2scan+rvv10 | 600 | C1O2 | 650.000 | 1 | −25.19194 | −0.000 | 0.0066 |
| VASP | r2scan+rvv10 (spin) | 500 | C4O8 | 17.268 | 4 | −101.83379 |  | 0.3835 |
| VASP | r2scan+rvv10 | 600 | C4O8 | 13.412 | 4 | −102.13508 | −0.073 | 0.0234 |
| VASP | r2scan+rvv10 | 600 | C4O8 | 13.446 | 4 | −102.13466 | −0.009 | 0.0006 |
| VASP | r2scan+rvv10 | 600 | C4O8 | 13.446 | 15 | −102.13500 | −0.185 | 0.0004 |
| VASP | r2scan+rvv10 (spin) | 500 | C4O8 | 14.733 | 6 | −102.00402 |  | 0.3249 |
| VASP | r2scan+rvv10 | 600 | C4O8 | 13.441 | 4 | −102.13432 | −0.038 | 0.0099 |
| VASP | r2scan+rvv10 | 600 | C4O8 | 13.441 | 15 | −102.13514 | −0.208 | 0.0097 |
| VASP | r2scan+rvv10 (spin) | 500 | C2O4 | 14.759 | 18 | −50.96311 |  | 0.3321 |
| VASP | r2scan+rvv10 | 600 | C2O4 | 13.429 | 15 | −51.01568 | −0.078 | 0.0307 |
| VASP | r2scan+rvv10 | 600 | C2O4 | 13.429 | 60 | −51.01582 | −0.232 | 0.0301 |
| VASP | r2scan+rvv10 (spin) | 500 | Ba4Se8O20 | 16.531 | 6 | −390.52803 |  | 0.1990 |
| VASP | r2scan+rvv10 | 600 | Ba4Se8O20 | 15.997 | 4 | −390.63731 | −0.011 | 0.0167 |
| VASP | r2scan+rvv10 | 600 | Ba4Se8O20 | 15.997 | 17 | −390.63893 | −0.028 | 0.0172 |
| VASP | r2scan+rvv10 (spin) | 500 | Sr4C4O12 | 12.900 | 10 | −236.97039 |  | 0.2003 |
| VASP | r2scan+rvv10 | 600 | Sr4C4O12 | 12.672 | 8 | −237.03718 | 0.018 | 0.0065 |
| VASP | r2scan+rvv10 | 600 | Sr4C4O12 | 12.672 | 24 | −237.03838 | −0.060 | 0.0082 |
| VASP | r2scan+rvv10 (spin) | 500 | Pb8Se8O24 | 16.128 | 5 | −742.68231 |  | 0.1738 |
| VASP | r2scan+rvv10 | 600 | Pb8Se8O24 | 15.611 | 4 | −742.81298 | 0.017 | 0.0265 |
| VASP | r2scan+rvv10 | 600 | Pb8Se8O24 | 15.611 | 14 | −742.81480 | −0.012 | 0.0277 |
